# A search for the first reaction for F2-1: YScAl16Hg2O28

Its self-consistent runs, the preliminary ones and those for corrections included. Energies and band edges depend on the cutoff and k-points, and different programs and functionals share no zero
| Program | Functional | Cutoff (eV) | Cell | Å³/atom | k-points | Energy (eV) | Pressure (GPa) | Largest force (eV/Å) |
| --- | --- | --- | --- | --- | --- | --- | --- | --- |
| VASP | r2scan+rvv10 (spin) | 500 | Al4O6 | 8.514 | 13 | −95.09788 |  | 0.0292 |
| VASP | r2scan+rvv10 | 600 | Al4O6 | 8.441 | 10 | −95.10422 | 0.030 | 0.0027 |
| VASP | r2scan+rvv10 | 600 | Al4O6 | 8.441 | 32 | −95.10554 | 0.064 | 0.0028 |
| VASP | r2scan+rvv10 (spin) | 500 | Hg4O4 | 16.745 | 16 | −221.33204 |  | 0.0650 |
| VASP | r2scan+rvv10 | 600 | Hg4O4 | 16.084 | 10 | −221.40338 | 0.040 | 0.0021 |
| VASP | r2scan+rvv10 | 600 | Hg4O4 | 16.084 | 36 | −221.39152 | 0.082 | 0.0040 |
| VASP | r2scan+rvv10 (spin) | 500 | Sc6Al2O12 | 11.014 | 6 | −239.67618 |  | 0.1189 |
| VASP | r2scan+rvv10 | 600 | Sc6Al2O12 | 10.898 | 6 | −239.73476 | 0.063 | 0.0097 |
| VASP | r2scan+rvv10 | 600 | Sc6Al2O12 | 10.898 | 20 | −239.73561 | 0.031 | 0.0108 |
| VASP | r2scan+rvv10 (spin) | 500 | Y12Al20O48 | 10.815 | 3 | −942.41381 |  | 0.0539 |
| VASP | r2scan+rvv10 | 600 | Y12Al20O48 | 10.757 | 3 | −942.42370 | 0.024 | 0.0019 |
| VASP | r2scan+rvv10 | 600 | Y12Al20O48 | 10.757 | 4 | −942.42467 | 0.025 | 0.0017 |
| VASP | r2scan+rvv10 (spin) | 500 | Hg1Pt3 | 16.405 | 20 | −201.95268 |  | 0.0000 |
| VASP | r2scan+rvv10 | 600 | Hg1Pt3 | 16.123 | 27 | −201.91615 | 0.216 | 0.0000 |
| VASP | r2scan+rvv10 (spin) | 500 | Hg1Pt3 | 16.123 | 72 | −201.89592 |  | 0.0000 |
| VASP | r2scan+rvv10 | 500 | Hg1Pt3 | 16.123 | 72 | −201.89592 |  | 0.0000 |
| VASP | r2scan+rvv10 | 600 | Hg1Pt3 | 16.123 | 275 | −201.92024 | 0.307 | 0.0000 |
| VASP | r2scan+rvv10 (spin) | 500 | Hg4Pt1 | 25.220 | 7 | −246.38023 |  | 0.0000 |
| VASP | r2scan+rvv10 | 600 | Hg4Pt1 | 24.099 | 8 | −246.36504 | 0.217 | 0.0000 |
| VASP | r2scan+rvv10 (spin) | 500 | Hg4Pt1 | 24.099 | 16 | −246.44695 |  | 0.0000 |
| VASP | r2scan+rvv10 | 500 | Hg4Pt1 | 24.099 | 16 | −246.44695 |  | 0.0000 |
| VASP | r2scan+rvv10 | 600 | Hg4Pt1 | 24.099 | 29 | −246.48363 | 0.969 | 0.0000 |
| VASP | r2scan+rvv10 (spin) | 500 | Y4Pt4O14 | 12.025 | 3 | −415.81641 |  | 0.1529 |
| VASP | r2scan+rvv10 | 600 | Y4Pt4O14 | 11.930 | 3 | −415.84351 | 0.056 | 0.0100 |
| VASP | r2scan+rvv10 | 600 | Y4Pt4O14 | 11.930 | 10 | −415.84616 | 0.068 | 0.0105 |
| VASP | r2scan+rvv10 (spin) | 500 | Sc16O24 | 11.878 | 4 | −512.31870 |  | 0.0277 |
| VASP | r2scan+rvv10 | 600 | Sc16O24 | 11.799 | 3 | −512.43558 | 0.030 | 0.0024 |
| VASP | r2scan+rvv10 | 600 | Sc16O24 | 11.799 | 8 | −512.43739 | 0.024 | 0.0014 |
| VASP | r2scan+rvv10 (spin) | 500 | O4Al2Pt2 | 10.385 | 16 | −156.35214 |  | 0.0194 |
| VASP | r2scan+rvv10 | 600 | O4Al2Pt2 | 10.265 | 20 | −156.56386 | 0.238 | 0.0010 |
| VASP | r2scan+rvv10 (spin) | 500 | O4Al2Pt2 | 10.265 | 24 | −156.52390 |  | 0.0195 |
| VASP | r2scan+rvv10 | 500 | O4Al2Pt2 | 10.265 | 24 | −156.52390 |  | 0.0179 |
| VASP | r2scan+rvv10 (spin) | 500 | O4Al2Pt2 | 10.265 | 24 | −156.52390 |  | 0.0159 |
| VASP | r2scan+rvv10 (spin) | 500 | O8Al4Pt4 | 10.265 | 36 | −312.98518 |  | 0.0321 |
| VASP | r2scan+rvv10 | 500 | O4Al2Pt2 | 10.265 | 28 | −156.49312 |  | 0.0303 |
| VASP | r2scan+rvv10 | 600 | O4Al2Pt2 | 10.265 | 72 | −156.54970 | 0.423 | 0.0106 |
| VASP | r2scan+rvv10 (spin) | 500 | Y12Sc8Al12O48 | 11.710 | 3 | −1007.79977 |  | 0.0625 |
| VASP | r2scan+rvv10 | 600 | Y12Sc8Al12O48 | 11.641 | 3 | −1007.85633 | 0.042 | 0.0033 |
| VASP | r2scan+rvv10 | 600 | Y12Sc8Al12O48 | 11.641 | 4 | −1007.85302 | 0.015 | 0.0037 |
